# A search under pressure: Ca9Ge4Kr5O27

DFT here is VASP in r²SCAN+rVV10.

P1 at 20 GPa, as DFT relaxed it:
P1; a 6.602, b 8.836, c 9.575, α 98.6, β 96.8, γ 108.6
Ca 0.965 0.111 0.219
Ca 0.814 0.463 0.748
Ca 0.823 0.810 0.602
Ca 0.016 0.459 0.475
Ca 0.321 0.884 0.642
Ca 0.402 0.185 0.919
Ca 0.802 0.515 0.139
Ca 0.915 0.144 0.837
Ca 0.432 0.570 0.829
Ge 0.648 0.138 0.545
Ge 0.482 0.426 0.452
Ge 0.273 0.415 0.120
Ge 0.161 0.156 0.572
Kr 0.110 0.830 0.200
Kr 0.288 0.847 0.924
Kr 0.478 0.134 0.215
Kr 0.622 0.800 0.135
Kr 0.442 0.749 0.396
O 0.347 0.057 0.488
O 0.761 0.274 0.988
O 0.924 0.995 0.433
O 0.560 0.216 0.727
O 0.899 0.340 0.248
O 0.492 0.458 0.275
O 0.800 0.647 0.930
O 0.570 0.576 0.606
O 0.876 0.812 0.919
O 0.036 0.658 0.671
O 0.039 0.741 0.450
O 0.240 0.629 0.659
O 0.693 0.109 0.997
O 0.966 0.262 0.628
O 0.666 0.990 0.645
O 0.108 0.470 0.259
O 0.099 0.436 0.874
O 0.675 0.333 0.494
O 0.133 0.528 0.021
O 0.415 0.311 0.710
O 0.144 0.204 0.055
O 0.215 0.290 0.435
O 0.477 0.444 0.011
O 0.839 0.647 0.384
O 0.719 0.847 0.835
O 0.758 0.062 0.388
O 0.127 0.035 0.714
Ca has 6 to 9 O at 2.16–2.61 Å; Ge has 4 to 6 O at 1.73–2.03 Å; O–O contacts of 1.33–1.47 Å.

VASP's OSZICAR for P1 at 20 GPa, and the stress from its OUTCAR, to which the script adds a correction for the finite basis (the Pulay stress):
       N       E                     dE             d eps       ncg     rms          rms(c)
DAV:   1     0.950843432706E+04    0.95084E+04   -0.13653E+05 24528   0.384E+03
DAV:   2     0.253045113784E+04   -0.69780E+04   -0.64524E+04 18608   0.158E+03
DAV:   3    -0.209447874333E+02   -0.25514E+04   -0.23831E+04 23936   0.582E+02
DAV:   4    -0.545366144429E+03   -0.52442E+03   -0.50122E+03 27736   0.302E+02
DAV:   5    -0.605650486500E+03   -0.60284E+02   -0.58486E+02 28808   0.119E+02
DAV:   6    -0.611248830467E+03   -0.55983E+01   -0.55272E+01 30824   0.346E+01    0.749E+01
DAV:   7    -0.459985558225E+03    0.15126E+03   -0.34830E+01 29336   0.618E+01    0.537E+01
DAV:   8    -0.445016372745E+03    0.14969E+02   -0.87101E+01 32120   0.586E+01    0.397E+01
DAV:   9    -0.446266637293E+03   -0.12503E+01   -0.30163E+01 30528   0.229E+01    0.358E+01
DAV:  10    -0.446702473281E+03   -0.43584E+00   -0.11719E+01 31616   0.994E+00    0.314E+01
DAV:  11    -0.445581970038E+03    0.11205E+01   -0.54581E+00 29384   0.826E+00    0.236E+01
DAV:  12    -0.444763530042E+03    0.81844E+00   -0.71093E+00 27712   0.160E+01    0.106E+01
DAV:  13    -0.444841214821E+03   -0.77685E-01   -0.15996E+00 26960   0.614E+00    0.715E+00
DAV:  14    -0.444728202505E+03    0.11301E+00   -0.11156E+00 30952   0.714E+00    0.371E+00
DAV:  15    -0.444770879798E+03   -0.42677E-01   -0.41916E-01 26024   0.224E+00    0.326E+00
DAV:  16    -0.444748088575E+03    0.22791E-01   -0.68166E-02 30960   0.117E+00    0.236E+00
DAV:  17    -0.444742252706E+03    0.58359E-02   -0.39883E-01 29400   0.180E+00    0.242E+00
DAV:  18    -0.444751158996E+03   -0.89063E-02   -0.39115E-02 25120   0.691E-01    0.275E+00
DAV:  19    -0.444776792073E+03   -0.25633E-01   -0.17020E-01 29008   0.153E+00    0.473E+00
DAV:  20    -0.444786192068E+03   -0.94000E-02   -0.38514E-02 29144   0.650E-01    0.533E+00
DAV:  21    -0.444778142740E+03    0.80493E-02   -0.37394E-03 27536   0.342E-01    0.510E+00
DAV:  22    -0.444739361534E+03    0.38781E-01   -0.44731E-01 29000   0.272E+00    0.120E+00
DAV:  23    -0.444761979223E+03   -0.22618E-01   -0.72621E-02 25912   0.102E+00    0.169E+00
DAV:  24    -0.444763427693E+03   -0.14485E-02   -0.39879E-02 28528   0.939E-01    0.608E-01
DAV:  25    -0.444775063326E+03   -0.11636E-01   -0.10993E-01 30016   0.106E+00    0.156E+00
DAV:  26    -0.444774628854E+03    0.43447E-03   -0.11098E-02 25272   0.404E-01    0.152E+00
DAV:  27    -0.444771289279E+03    0.33396E-02   -0.51099E-03 29096   0.181E-01    0.118E+00
DAV:  28    -0.444769390149E+03    0.18991E-02   -0.53945E-03 27568   0.150E-01    0.794E-01
DAV:  29    -0.444769417081E+03   -0.26932E-04   -0.69434E-04 24976   0.905E-02    0.720E-01
DAV:  30    -0.444768912640E+03    0.50444E-03   -0.12016E-03 23792   0.113E-01    0.521E-01
DAV:  31    -0.444768842924E+03    0.69715E-04   -0.47664E-04 26704   0.754E-02    0.406E-01
DAV:  32    -0.444768749388E+03    0.93536E-04   -0.29504E-04 23640   0.674E-02    0.298E-01
DAV:  33    -0.444768847896E+03   -0.98508E-04   -0.21501E-04 23144   0.562E-02    0.319E-01
DAV:  34    -0.444768622689E+03    0.22521E-03   -0.67048E-04 21632   0.845E-02    0.160E-01
DAV:  35    -0.444768618062E+03    0.46279E-05   -0.25779E-04 24056   0.390E-02    0.795E-02
DAV:  36    -0.444768625272E+03   -0.72100E-05   -0.21846E-05 14216   0.233E-02
   1 F= -.44476863E+03 E0= -.44476863E+03  d E =-.974759E-08  mag=    -0.0004
  in kB     197.33503   197.39831   197.50597    -0.03856    -0.10751    -0.05970
  external pressure =      197.41 kB  Pullay stress =        0.00 kB

P2 at 20 GPa, as DFT relaxed it:
P1; a 6.667, b 8.663, c 10.191, α 103.3, β 105.9, γ 105.2
Ca 0.008 0.178 0.179
Ca 0.839 0.499 0.739
Ca 0.815 0.797 0.563
Ca 0.915 0.379 0.463
Ca 0.318 0.804 0.605
Ca 0.451 0.178 0.900
Ca 0.888 0.563 0.136
Ca 0.937 0.164 0.829
Ca 0.393 0.540 0.843
Ge 0.591 0.117 0.551
Ge 0.400 0.420 0.468
Ge 0.339 0.412 0.117
Ge 0.141 0.134 0.576
Kr 0.166 0.926 0.203
Kr 0.231 0.851 0.916
Kr 0.590 0.176 0.193
Kr 0.658 0.832 0.135
Kr 0.433 0.745 0.337
O 0.301 0.015 0.500
O 0.830 0.279 0.018
O 0.866 0.983 0.436
O 0.614 0.249 0.741
O 0.036 0.440 0.285
O 0.601 0.311 0.506
O 0.795 0.661 0.926
O 0.565 0.602 0.614
O 0.790 0.805 0.880
O 0.993 0.640 0.618
O 0.976 0.733 0.376
O 0.172 0.589 0.679
O 0.737 0.092 0.965
O 0.009 0.273 0.658
O 0.661 0.973 0.638
O 0.408 0.396 0.290
O 0.102 0.464 0.913
O 0.160 0.244 0.436
O 0.190 0.552 0.069
O 0.430 0.311 0.716
O 0.200 0.196 0.025
O 0.196 0.537 0.427
O 0.529 0.455 0.033
O 0.784 0.608 0.341
O 0.587 0.804 0.838
O 0.718 0.075 0.411
O 0.144 0.015 0.703
Ca has 6 to 9 O at 2.10–2.69 Å (uncounted ones from 2.71); Ge has 4 to 6 O at 1.73–2.01 Å; O–O contacts of 1.30–1.48 Å.

VASP's OSZICAR for P2 at 20 GPa, and the stress from its OUTCAR, to which the script adds a correction for the finite basis (the Pulay stress):
       N       E                     dE             d eps       ncg     rms          rms(c)
DAV:   1     0.953476256618E+04    0.95348E+04   -0.13655E+05 24384   0.384E+03
DAV:   2     0.254537642710E+04   -0.69894E+04   -0.64636E+04 18584   0.158E+03
DAV:   3    -0.183181154450E+02   -0.25637E+04   -0.23931E+04 24024   0.582E+02
DAV:   4    -0.544698137876E+03   -0.52638E+03   -0.50319E+03 27632   0.302E+02
DAV:   5    -0.604463705117E+03   -0.59766E+02   -0.58014E+02 28848   0.119E+02
DAV:   6    -0.610155414253E+03   -0.56917E+01   -0.56278E+01 30784   0.350E+01    0.748E+01
DAV:   7    -0.460240277780E+03    0.14992E+03   -0.36393E+01 29392   0.598E+01    0.536E+01
DAV:   8    -0.444136356521E+03    0.16104E+02   -0.11426E+02 32056   0.688E+01    0.348E+01
DAV:   9    -0.446867595165E+03   -0.27312E+01   -0.24026E+01 28928   0.226E+01    0.343E+01
DAV:  10    -0.446625872918E+03    0.24172E+00   -0.12918E+00 32384   0.538E+00    0.313E+01
DAV:  11    -0.444638610729E+03    0.19873E+01   -0.46060E+00 27808   0.143E+01    0.905E+00
DAV:  12    -0.444513668544E+03    0.12494E+00   -0.34591E+00 31872   0.944E+00    0.463E+00
DAV:  13    -0.444469685486E+03    0.43983E-01   -0.35775E-01 30288   0.409E+00    0.479E+00
DAV:  14    -0.444488743814E+03   -0.19058E-01   -0.65773E-02 29464   0.158E+00    0.313E+00
DAV:  15    -0.444459078316E+03    0.29665E-01   -0.83964E-02 28936   0.203E+00    0.942E-01
DAV:  16    -0.444460104325E+03   -0.10260E-02   -0.54595E-02 30256   0.980E-01    0.421E-01
DAV:  17    -0.444459730118E+03    0.37421E-03   -0.34543E-03 30864   0.377E-01    0.277E-01
DAV:  18    -0.444460104767E+03   -0.37465E-03   -0.87019E-04 27776   0.177E-01    0.218E-01
DAV:  19    -0.444460060631E+03    0.44136E-04   -0.12540E-03 29624   0.219E-01    0.599E-02
DAV:  20    -0.444460106705E+03   -0.46074E-04   -0.32974E-04 27440   0.870E-02    0.477E-02
DAV:  21    -0.444460102164E+03    0.45415E-05   -0.14475E-05 13984   0.313E-02
   1 F= -.44446010E+03 E0= -.44446010E+03  d E =-.105049E-31  mag=     1.9999
  in kB     198.84961   199.02197   198.97628     0.07323     0.10536     0.12141
  external pressure =      198.95 kB  Pullay stress =        0.00 kB

P3 at 20 GPa, as DFT relaxed it:
P1; a 6.129, b 9.051, c 10.035, α 75.7, β 74.4, γ 83.8
Ca 0.884 0.857 0.296
Ca 0.249 0.298 0.731
Ca 0.689 0.083 0.944
Ca 0.233 0.619 0.516
Ca 0.754 0.427 0.643
Ca 0.138 0.584 0.894
Ca 0.064 0.230 0.141
Ca 0.636 0.450 0.983
Ca 0.047 0.080 0.482
Ge 0.703 0.444 0.320
Ge 0.518 0.156 0.517
Ge 0.562 0.152 0.227
Ge 0.195 0.420 0.355
Kr 0.485 0.824 0.540
Kr 0.220 0.026 0.956
Kr 0.520 0.780 0.833
Kr 0.990 0.881 0.791
Kr 0.529 0.810 0.135
O 0.872 0.579 0.112
O 0.367 0.984 0.318
O 0.164 0.005 0.268
O 0.708 0.079 0.384
O 0.960 0.328 0.342
O 0.001 0.357 0.926
O 0.700 0.340 0.189
O 0.789 0.599 0.389
O 0.432 0.544 0.313
O 0.035 0.616 0.339
O 0.348 0.237 0.363
O 0.984 0.815 0.525
O 0.615 0.185 0.740
O 0.110 0.394 0.543
O 0.567 0.350 0.504
O 0.399 0.539 0.703
O 0.843 0.691 0.618
O 0.703 0.085 0.642
O 0.934 0.596 0.732
O 0.267 0.095 0.634
O 0.280 0.614 0.078
O 0.811 0.059 0.134
O 0.877 0.294 0.849
O 0.438 0.432 0.832
O 0.449 0.222 0.074
O 0.982 0.708 0.084
O 0.233 0.469 0.131
Ca has 4 to 8 O at 2.16–2.60 Å (uncounted ones from 2.61); Ge has 5 or 6 O at 1.71–2.13 Å (uncounted ones from 2.19); O–O contacts of 1.32–1.47 Å.

VASP's OSZICAR for P3 at 20 GPa, and the stress from its OUTCAR, to which the script adds a correction for the finite basis (the Pulay stress):
       N       E                     dE             d eps       ncg     rms          rms(c)
DAV:   1     0.953300476682E+04    0.95330E+04   -0.13650E+05 24248   0.383E+03
DAV:   2     0.254984255795E+04   -0.69832E+04   -0.64586E+04 18600   0.157E+03
DAV:   3    -0.105522981803E+02   -0.25604E+04   -0.23897E+04 23920   0.580E+02
DAV:   4    -0.542537529091E+03   -0.53199E+03   -0.50934E+03 27736   0.303E+02
DAV:   5    -0.602723159764E+03   -0.60186E+02   -0.58404E+02 28704   0.120E+02
DAV:   6    -0.608548610087E+03   -0.58255E+01   -0.57506E+01 31048   0.349E+01    0.759E+01
DAV:   7    -0.460448608346E+03    0.14810E+03   -0.30133E+01 29264   0.597E+01    0.556E+01
DAV:   8    -0.445350721016E+03    0.15098E+02   -0.15521E+02 32288   0.818E+01    0.347E+01
DAV:   9    -0.448617163466E+03   -0.32664E+01   -0.30614E+01 28296   0.253E+01    0.361E+01
DAV:  10    -0.448696904203E+03   -0.79741E-01   -0.14543E+00 32080   0.538E+00    0.361E+01
DAV:  11    -0.449243852031E+03   -0.54695E+00   -0.40349E-01 31976   0.353E+00    0.325E+01
DAV:  12    -0.444294021206E+03    0.49498E+01   -0.30358E+01 29176   0.341E+01    0.343E+01
DAV:  13    -0.445149514199E+03   -0.85549E+00   -0.64139E+00 30088   0.119E+01    0.425E+01
DAV:  14    -0.445237296925E+03   -0.87783E-01   -0.50139E-01 32440   0.442E+00    0.336E+01
DAV:  15    -0.445012366390E+03    0.22493E+00   -0.16820E-01 31112   0.242E+00    0.277E+01
DAV:  16    -0.444590471476E+03    0.42189E+00   -0.67988E-01 30448   0.556E+00    0.136E+01
DAV:  17    -0.444440327579E+03    0.15014E+00   -0.97435E-01 32000   0.520E+00    0.256E+00
DAV:  18    -0.444459249471E+03   -0.18922E-01   -0.16937E-01 28280   0.283E+00    0.215E+00
DAV:  19    -0.444445802793E+03    0.13447E-01   -0.32550E-02 28664   0.124E+00    0.166E+00
DAV:  20    -0.444441616612E+03    0.41862E-02   -0.49137E-02 31544   0.115E+00    0.536E-01
DAV:  21    -0.444442304974E+03   -0.68836E-03   -0.59030E-03 28632   0.466E-01    0.292E-01
DAV:  22    -0.444442602972E+03   -0.29800E-03   -0.10773E-03 28128   0.264E-01    0.253E-01
DAV:  23    -0.444442598323E+03    0.46486E-05   -0.55446E-04 30128   0.214E-01    0.870E-02
DAV:  24    -0.444442630919E+03   -0.32596E-04   -0.26838E-04 28160   0.747E-02    0.780E-02
DAV:  25    -0.444442618771E+03    0.12149E-04   -0.65015E-05 19128   0.709E-02
   1 F= -.44444262E+03 E0= -.44444262E+03  d E =-.148748E-26  mag=    -0.0003
  in kB     197.94843   197.83377   197.92899    -0.09370     0.13342     0.05448
  external pressure =      197.90 kB  Pullay stress =        0.00 kB

S5 at 20 GPa, as DFT relaxed it:
P1; a 5.693, b 7.836, c 12.546, α 90.1, β 96.6, γ 94.9
Ca 0.508 0.756 0.247
Ca 0.867 0.425 0.470
Ca 0.111 0.814 0.358
Ca 0.823 0.781 0.575
Ca 0.750 0.134 0.134
Ca 0.321 0.290 0.296
Ca 0.353 0.096 0.522
Ca 0.257 0.477 0.068
Ca 0.777 0.761 0.027
Ge 0.889 0.540 0.215
Ge 0.733 0.021 0.394
Ge 0.346 0.545 0.478
Ge 0.266 0.021 0.123
Kr 0.751 0.375 0.948
Kr 0.657 0.995 0.861
Kr 0.119 0.908 0.748
Kr 0.220 0.212 0.908
Kr 0.458 0.307 0.707
O 0.272 0.736 0.923
O 0.311 0.568 0.338
O 0.989 0.994 0.481
O 0.299 0.003 0.263
O 0.619 0.562 0.134
O 0.088 0.688 0.157
O 0.035 0.473 0.774
O 0.688 0.659 0.769
O 0.809 0.602 0.337
O 0.669 0.017 0.634
O 0.486 0.902 0.082
O 0.996 0.346 0.193
O 0.488 0.901 0.637
O 0.137 0.669 0.522
O 0.613 0.542 0.555
O 0.941 0.235 0.722
O 0.058 0.660 0.932
O 0.994 0.003 0.050
O 0.940 0.268 0.628
O 0.029 0.532 0.685
O 0.433 0.620 0.931
O 0.214 0.331 0.470
O 0.623 0.216 0.408
O 0.399 0.236 0.125
O 0.814 0.965 0.271
O 0.524 0.866 0.436
O 0.477 0.654 0.740
Ca has 5 to 8 O at 2.13–2.54 Å; Ge has 4 O at 1.70–1.79 Å; O–O contacts of 1.21–1.35 Å.

VASP's OSZICAR for S5 at 20 GPa, and the stress from its OUTCAR, to which the script adds a correction for the finite basis (the Pulay stress):
       N       E                     dE             d eps       ncg     rms          rms(c)
DAV:   1     0.937464705939E+04    0.93746E+04   -0.13722E+05 18136   0.379E+03
DAV:   2     0.242088905793E+04   -0.69538E+04   -0.64613E+04 13928   0.157E+03
DAV:   3    -0.463081814533E+02   -0.24672E+04   -0.23124E+04 17808   0.571E+02
DAV:   4    -0.552149900932E+03   -0.50584E+03   -0.47718E+03 20624   0.295E+02
DAV:   5    -0.613661340992E+03   -0.61511E+02   -0.58854E+02 21112   0.118E+02
DAV:   6    -0.620398557233E+03   -0.67372E+01   -0.66185E+01 22552   0.354E+01    0.801E+01
DAV:   7    -0.465056545140E+03    0.15534E+03   -0.51017E+01 21544   0.642E+01    0.560E+01
DAV:   8    -0.449795511632E+03    0.15261E+02   -0.87453E+01 23048   0.500E+01    0.405E+01
DAV:   9    -0.451327563893E+03   -0.15321E+01   -0.22601E+01 22632   0.233E+01    0.383E+01
DAV:  10    -0.451097882215E+03    0.22968E+00   -0.18231E+00 22808   0.684E+00    0.310E+01
DAV:  11    -0.448651474684E+03    0.24464E+01   -0.66394E+00 20336   0.182E+01    0.911E+00
DAV:  12    -0.448508954295E+03    0.14252E+00   -0.15158E+00 20952   0.579E+00    0.224E+00
DAV:  13    -0.448439703959E+03    0.69250E-01   -0.33956E-01 22744   0.329E+00    0.280E+00
DAV:  14    -0.448352638505E+03    0.87065E-01   -0.10992E-01 21152   0.230E+00    0.241E+00
DAV:  15    -0.448264635782E+03    0.88003E-01   -0.15495E-01 21376   0.308E+00    0.912E-01
DAV:  16    -0.448264759919E+03   -0.12414E-03   -0.11899E-01 21160   0.143E+00    0.502E-01
DAV:  17    -0.448263840985E+03    0.91893E-03   -0.15033E-02 21440   0.591E-01    0.454E-01
DAV:  18    -0.448262351602E+03    0.14894E-02   -0.37745E-03 20816   0.327E-01    0.261E-01
DAV:  19    -0.448262171346E+03    0.18026E-03   -0.43171E-03 22752   0.416E-01    0.110E-01
DAV:  20    -0.448262247226E+03   -0.75880E-04   -0.74409E-04 22144   0.210E-01    0.131E-01
DAV:  21    -0.448262271434E+03   -0.24209E-04   -0.10183E-04 16312   0.559E-02    0.102E-01
DAV:  22    -0.448262250306E+03    0.21128E-04   -0.19158E-04 16680   0.949E-02    0.462E-02
DAV:  23    -0.448262256235E+03   -0.59291E-05   -0.20447E-05 10464   0.355E-02
   1 F= -.44826226E+03 E0= -.44826226E+03  d E =-.526016E-22  mag=     6.0001
  in kB     199.25340   199.29633   199.27273     0.00652    -0.05417    -0.05445
  external pressure =      199.27 kB  Pullay stress =        0.00 kB

Kr at 20 GPa, as DFT relaxed it:
P63/mmc; a 3.214, b 3.214, c 5.250, α 90.0, β 90.0, γ 120.0
Kr 2c 0.333 0.667 0.250
.

VASP's OSZICAR for Kr at 20 GPa, and the stress from its OUTCAR, to which the script adds a correction for the finite basis (the Pulay stress):
       N       E                     dE             d eps       ncg     rms          rms(c)
DAV:   1    -0.232901769667E+02   -0.23290E+02   -0.35042E-01  5056   0.267E+00    0.187E-01
DAV:   2    -0.232913024946E+02   -0.11255E-02   -0.49194E-03  7088   0.306E-01    0.117E-01
DAV:   3    -0.232917372437E+02   -0.43475E-03   -0.20860E-04  5440   0.797E-02    0.851E-03
DAV:   4    -0.232917411557E+02   -0.39120E-05   -0.30446E-06  7088   0.968E-03    0.275E-03
DAV:   5    -0.232917396317E+02    0.15240E-05   -0.83838E-07  5584   0.425E-03    0.430E-04
DAV:   6    -0.232917392112E+02    0.42051E-06   -0.14181E-08  5056   0.469E-04
   1 F= -.23291739E+02 E0= -.23291739E+02  d E =-.126744E-13
  in kB     199.61349   199.61349   199.74766     0.00000    -0.00000     0.00000
  external pressure =      199.66 kB  Pullay stress =        0.00 kB

Ca2GeO4 at 20 GPa, as DFT relaxed it:
Cmce; a 11.690, b 5.002, c 5.004, α 90.0, β 90.0, γ 90.0
Ca 8d 0.349 0.000 0.500
Ge 4b 0.000 0.000 0.500
O 8d 0.162 0.500 0.000
O 8f 0.000 0.797 0.203
Ca has 7 O at 2.18–2.51 Å; Ge has 6 O at 1.80–1.90 Å.

VASP's OSZICAR for Ca2GeO4 at 20 GPa, and the stress from its OUTCAR, to which the script adds a correction for the finite basis (the Pulay stress):
       N       E                     dE             d eps       ncg     rms          rms(c)
DAV:   1    -0.157786311667E+03   -0.15779E+03   -0.37467E+00  7776   0.192E+01    0.187E+00
DAV:   2    -0.157802883187E+03   -0.16572E-01   -0.46169E-01 10088   0.994E+00    0.412E+00
DAV:   3    -0.157806584428E+03   -0.37012E-02   -0.33358E-02  8288   0.133E+00    0.389E+00
DAV:   4    -0.157810620092E+03   -0.40357E-02   -0.12055E-02  9664   0.107E+00    0.329E+00
DAV:   5    -0.157817026765E+03   -0.64067E-02   -0.20570E-02  8536   0.133E+00    0.129E+00
DAV:   6    -0.157809976621E+03    0.70501E-02   -0.11153E-02  9128   0.116E+00    0.828E-01
DAV:   7    -0.157808731408E+03    0.12452E-02   -0.30181E-03  9160   0.373E-01    0.636E-01
DAV:   8    -0.157808048082E+03    0.68333E-03   -0.75373E-04  9568   0.245E-01    0.382E-01
DAV:   9    -0.157807791834E+03    0.25625E-03   -0.31935E-04  9560   0.156E-01    0.267E-01
DAV:  10    -0.157807640819E+03    0.15101E-03   -0.20758E-04  8848   0.123E-01    0.151E-01
DAV:  11    -0.157807573257E+03    0.67562E-04   -0.16441E-04  8680   0.108E-01    0.386E-02
DAV:  12    -0.157807565754E+03    0.75037E-05   -0.73545E-06  4840   0.287E-02    0.155E-02
DAV:  13    -0.157807565025E+03    0.72882E-06   -0.24376E-06  3992   0.160E-02
   1 F= -.15780757E+03 E0= -.15780757E+03  d E =-.294346E-21
  in kB     197.02826   196.62131   196.55689     0.00000    -0.00000     0.00000
  external pressure =      196.74 kB  Pullay stress =        0.00 kB

O at 20 GPa, as DFT relaxed it:
Cmcm; a 6.507, b 3.510, c 2.827, α 90.0, β 90.0, γ 90.0
O 8g 0.592 0.709 0.250
O–O contacts of 1.20 Å.

VASP's OSZICAR for O at 20 GPa, and the stress from its OUTCAR, to which the script adds a correction for the finite basis (the Pulay stress):
       N       E                     dE             d eps       ncg     rms          rms(c)
DAV:   1    -0.222841555930E+02   -0.22284E+02   -0.54439E-01 23202   0.142E+01    0.507E-01
DAV:   2    -0.222843706422E+02   -0.21505E-03   -0.16568E-02 29152   0.131E+00    0.252E-01
DAV:   3    -0.222845660162E+02   -0.19537E-03   -0.86189E-04 30054   0.390E-01    0.776E-02
DAV:   4    -0.222846213789E+02   -0.55363E-04   -0.33456E-05 27149   0.705E-02    0.132E-02
DAV:   5    -0.222846233890E+02   -0.20101E-05   -0.54450E-06 27995   0.325E-02    0.223E-03
DAV:   6    -0.222846232688E+02    0.12022E-06   -0.19654E-07 15157   0.645E-03
   1 F= -.22284623E+02 E0= -.22284623E+02  d E =-.111912E-12
  in kB     197.48108   200.30355   199.28764     0.00000     0.00000     0.00000
  external pressure =      199.02 kB  Pullay stress =        0.00 kB

CaO2 at 20 GPa, as DFT relaxed it:
C2/c; a 6.792, b 3.356, c 6.389, α 90.0, β 119.4, γ 90.0
Ca 4e 0.000 0.337 0.250
O 8f 0.166 0.160 0.027
Ca has 8 O at 2.27–2.30 Å; O–O contacts of 1.47 Å.

VASP's OSZICAR for CaO2 at 20 GPa, and the stress from its OUTCAR, to which the script adds a correction for the finite basis (the Pulay stress):
       N       E                     dE             d eps       ncg     rms          rms(c)
DAV:   1    -0.593603997389E+02   -0.59360E+02   -0.22829E+00 10840   0.205E+01    0.218E+00
DAV:   2    -0.592905517384E+02    0.69848E-01   -0.16012E-01 12112   0.595E+00    0.871E-01
DAV:   3    -0.592912494493E+02   -0.69771E-03   -0.36654E-02 12252   0.179E+00    0.356E-01
DAV:   4    -0.592914014442E+02   -0.15199E-03   -0.42850E-03 14024   0.833E-01    0.409E-01
DAV:   5    -0.592913672642E+02    0.34180E-04   -0.32813E-04 11924   0.190E-01    0.309E-01
DAV:   6    -0.592911102545E+02    0.25701E-03   -0.94383E-04 13520   0.361E-01    0.691E-02
DAV:   7    -0.592911141234E+02   -0.38690E-05   -0.74936E-05 11484   0.831E-02    0.425E-02
DAV:   8    -0.592911124596E+02    0.16638E-05   -0.23812E-06  6076   0.252E-02
   1 F= -.59291112E+02 E0= -.59291112E+02  d E =-.402978E-12
  in kB     198.57402   198.29531   198.63930    -0.00000     0.00000    -0.24936
  external pressure =      198.50 kB  Pullay stress =        0.00 kB
